# Local structure and the atoms' vibrations: Ho2Re3H18, polymorph S24

The nominal charges in Ho2Re3H18 are Ho +3, Re +4 and H -1.

Local structure and the atoms' vibrations of polymorph S24: near contacts, from the learned potential's harmonic phonons
| Pair | Contacts in the primitive cell | Mean length (Å) | Static variance (Å²) | Thermal σ² at 20 K (Å²) | At 300 K | Range of lengths (Å) | Range of σ² at 300 K |
| --- | --- | --- | --- | --- | --- | --- | --- |
| H–H | 1 | 1.603 | 0.0000 | 0.0237 | 0.0289 | 1.603 to 1.603 | 0.0289 to 0.0289 |
| Ho–H | 67 | 2.497 | 0.0326 | 0.0241 | 0.0346 | 2.221 to 2.955 | 0.0187 to 0.0757 |
| Re–H | 51 | 1.776 | 0.0083 | 0.0114 | 0.0119 | 1.649 to 1.998 | 0.0079 to 0.0266 |

The atoms' vibrations in S24, where β is the reduced partition function ratio for a nominal isotope one unit heavier than the element's mean mass
| Element | Kinetic energy at 300 K (meV) | Mean force constant (N/m) | 1000 ln β per mass unit at 300 K | At 600 K |
| --- | --- | --- | --- | --- |
| H | 109.92 | 96 | 1370.53 | 469.79 |
| Ho | 39.53 | 105 | 0.18 | 0.05 |
| Re | 41.64 | 590 | 0.59 | 0.18 |

Limits and warnings
The motion is harmonic, so the peaks are symmetric. These values have no error bar of their own. In a shaken cell the potential's harmonic forces are 1.01 times r²SCAN+rVV10's, and σ² goes as the inverse square root of that ratio when cold and as its inverse when hot.
In S24 41% of the rms force at 300 K isn't harmonic, so its values at that temperature and above are rough.
For Ho in S24 45% of the rms force isn't harmonic at 100 K, so that element's motion is rough from there.
No separate long-range electric term is added to the phonons, so the splitting of longitudinal from transverse optical modes is missing at Γ and rough near it.
The H–H shell has no clear end, as the next distance after 1.603 Å is 1.705 Å.
The Ho–H shell has no clear end, as the next distance after 2.955 Å is 3.058 Å.
A shell ends at the widest gap in its distances that begins within 1.35 times the shortest. For loose contacts a small change of structure can move that end far, so their counts and means can't be compared between polymorphs. The H–H contacts stop at 1.603 Å, and the next is at 1.705 Å.
Hydrogen's ln β is rough, since it is first order in a mass that doubles.

Wall time and hardware
The phonons, the pair distributions and the neutron spectra together, in the learned potential, for S24 (46 atoms in the cell): 37 s on one H100 and 20 CPU cores, both shared with up to five other calculations.
